# More states and competing phases in DFT: Na4MnSiPt2Pb4CSeF36

DFT here is VASP in r²SCAN+rVV10.

S1, as DFT relaxed it:
P1; a 7.788, b 9.744, c 10.552, α 110.5, β 104.3, γ 105.7
Na 0.026 0.931 0.816
Na 0.731 0.854 0.117
Na 0.560 0.735 0.361
Na 0.484 0.151 0.549
Mn 0.881 0.083 0.527
Si 0.666 0.532 0.604
Pt 0.403 0.404 0.999
Pt 0.248 0.879 0.113
Pb 0.867 0.427 0.939
Pb 0.191 0.484 0.684
Pb 0.744 0.311 0.287
Pb 0.160 0.250 0.225
C 0.127 0.733 0.432
Se 0.571 0.004 0.861
F 0.302 0.032 0.311
F 0.863 0.496 0.582
F 0.450 0.479 0.207
F 0.544 0.833 0.902
F 0.841 0.111 0.179
F 0.749 0.165 0.425
F 0.650 0.983 0.528
F 0.121 0.713 0.548
F 0.618 0.587 0.030
F 0.802 0.695 0.758
F 0.311 0.958 0.801
F 0.435 0.055 0.108
F 0.679 0.631 0.503
F 0.829 0.913 0.361
F 0.246 0.674 0.383
F 0.452 0.812 0.181
F 0.975 0.372 0.134
F 0.599 0.318 0.033
F 0.932 0.262 0.694
F 0.514 0.868 0.686
F 0.079 0.405 0.422
F 0.650 0.419 0.697
F 0.212 0.494 0.966
F 0.044 0.949 0.049
F 0.055 0.714 0.124
F 0.196 0.218 0.971
F 0.951 0.657 0.329
F 0.825 0.039 0.881
F 0.524 0.356 0.447
F 0.106 0.192 0.521
F 0.597 0.155 0.774
F 0.176 0.732 0.910
F 0.354 0.331 0.793
F 0.993 0.002 0.632
F 0.461 0.553 0.615
F 0.190 0.886 0.465
Na has 5 or 6 F at 2.21–2.62 Å; Mn has 6 F at 1.76–1.84 Å; Si has 6 F at 1.65–1.73 Å; Pt has 6 F at 1.93–1.95 Å; Pb has 5 to 7 F at 2.31–2.79 Å; Se has 5 F at 1.71–1.97 Å; C has 4 F at 1.32–1.34 Å.

The relaxation of S1 on the coarser k-mesh, printed by the script:
step   energy/eV  volume/Å³  force/(eV/Å)  pressure/GPa  cycles
   1  -609.99725    679.138        0.8739         1.464       5
   2  -610.01327    665.643        0.8879         2.134      14
   3  -610.13759    665.275        0.1609         0.039      13
   4  -610.13647    671.386        0.1576        -0.297      13
   5  -610.15023    669.727        0.0483        -0.034      12
   6  -610.14781    666.653        0.0792         0.098      14
   7  -610.15412    668.044        0.0242        -0.046      11

VASP's OSZICAR for S1, on the final 4×3×3 k-mesh:
       N       E                     dE             d eps       ncg     rms          rms(c)
DAV:   1     0.107017927238E+05    0.10702E+05   -0.19409E+05 24120   0.241E+03
DAV:   2     0.217093770124E+04   -0.85309E+04   -0.78267E+04 24960   0.120E+03
DAV:   3    -0.288826275932E+03   -0.24598E+04   -0.22737E+04 30504   0.615E+02
DAV:   4    -0.769852126579E+03   -0.48103E+03   -0.46734E+03 38016   0.325E+02
DAV:   5    -0.797604096098E+03   -0.27752E+02   -0.26843E+02 38784   0.849E+01
DAV:   6    -0.799478987734E+03   -0.18749E+01   -0.18418E+01 36312   0.188E+01    0.978E+01
DAV:   7    -0.633045227563E+03    0.16643E+03   -0.15338E+02 33276   0.636E+01    0.731E+01
DAV:   8    -0.618171958143E+03    0.14873E+02   -0.16467E+02 36360   0.983E+01    0.975E+01
DAV:   9    -0.612637516421E+03    0.55344E+01   -0.13544E+01 36816   0.171E+01    0.889E+01
DAV:  10    -0.608966559977E+03    0.36710E+01   -0.39594E+00 38424   0.122E+01    0.824E+01
DAV:  11    -0.605993626223E+03    0.29729E+01   -0.15258E+01 37080   0.149E+01    0.512E+01
DAV:  12    -0.608545529043E+03   -0.25519E+01   -0.39684E+00 35880   0.133E+01    0.544E+01
DAV:  13    -0.608592531095E+03   -0.47002E-01   -0.58438E+00 36312   0.613E+00    0.359E+01
DAV:  14    -0.609304424436E+03   -0.71189E+00   -0.56779E+00 37128   0.687E+00    0.216E+01
DAV:  15    -0.610203308811E+03   -0.89888E+00   -0.63053E-01 37416   0.671E+00    0.142E+01
DAV:  16    -0.610284850750E+03   -0.81542E-01   -0.47688E-01 37824   0.866E+00    0.546E+00
DAV:  17    -0.610194751909E+03    0.90099E-01   -0.25657E-01 38484   0.634E+00    0.336E+00
DAV:  18    -0.610178065703E+03    0.16686E-01   -0.82664E-02 38328   0.221E+00    0.229E+00
DAV:  19    -0.610168120885E+03    0.99448E-02   -0.12670E-02 38556   0.123E+00    0.121E+00
DAV:  20    -0.610155684729E+03    0.12436E-01   -0.13521E-02 39300   0.190E+00    0.592E-01
DAV:  21    -0.610155310839E+03    0.37389E-03   -0.15837E-02 35724   0.614E-01    0.589E-01
DAV:  22    -0.610155225139E+03    0.85700E-04   -0.22355E-03 32160   0.294E-01    0.501E-01
DAV:  23    -0.610154435197E+03    0.78994E-03   -0.74128E-04 35004   0.317E-01    0.365E-01
DAV:  24    -0.610154107497E+03    0.32770E-03   -0.82997E-04 34092   0.224E-01    0.259E-01
DAV:  25    -0.610154094908E+03    0.12589E-04   -0.33890E-04 36288   0.156E-01    0.182E-01
DAV:  26    -0.610154012884E+03    0.82023E-04   -0.34907E-05 19392   0.901E-02    0.124E-01
DAV:  27    -0.610153988895E+03    0.23989E-04   -0.10854E-04 25428   0.567E-02    0.947E-02
DAV:  28    -0.610153983818E+03    0.50766E-05   -0.21326E-05 15000   0.462E-02
   1 F= -.61015398E+03 E0= -.61015398E+03  d E =-.437811-109  mag=     2.9988

S2, as DFT relaxed it:
P1; a 7.652, b 9.819, c 10.554, α 110.4, β 104.0, γ 106.1
Na 0.023 0.942 0.827
Na 0.742 0.851 0.121
Na 0.568 0.727 0.353
Na 0.468 0.151 0.554
Mn 0.401 0.408 0.015
Si 0.668 0.536 0.608
Pt 0.889 0.086 0.535
Pt 0.241 0.879 0.121
Pb 0.863 0.425 0.947
Pb 0.198 0.491 0.694
Pb 0.740 0.311 0.289
Pb 0.158 0.247 0.229
C 0.136 0.723 0.433
Se 0.570 0.008 0.871
F 0.288 0.037 0.313
F 0.864 0.493 0.586
F 0.439 0.468 0.207
F 0.560 0.841 0.914
F 0.836 0.109 0.191
F 0.733 0.172 0.434
F 0.636 0.968 0.527
F 0.138 0.709 0.552
F 0.600 0.593 0.065
F 0.641 0.424 0.702
F 0.303 0.937 0.807
F 0.457 0.826 0.194
F 0.812 0.697 0.762
F 0.841 0.905 0.359
F 0.250 0.658 0.379
F 0.050 0.712 0.135
F 0.964 0.368 0.141
F 0.588 0.328 0.038
F 0.940 0.271 0.714
F 0.529 0.876 0.700
F 0.077 0.398 0.428
F 0.516 0.362 0.452
F 0.219 0.492 0.995
F 0.422 0.054 0.110
F 0.026 0.938 0.051
F 0.216 0.224 0.975
F 0.953 0.648 0.335
F 0.836 0.063 0.899
F 0.688 0.633 0.506
F 0.146 0.208 0.541
F 0.582 0.154 0.780
F 0.179 0.723 0.924
F 0.367 0.356 0.828
F 0.024 0.997 0.640
F 0.464 0.567 0.621
F 0.203 0.873 0.461
Na has 6 or 8 F at 2.21–2.65 Å; Mn has 6 F at 1.79–1.83 Å; Si has 6 F at 1.65–1.73 Å; Pt has 6 F at 1.91–1.97 Å; Pb has 7 F at 2.30–2.77 Å; Se has 5 F at 1.70–1.98 Å; C has 4 F at 1.31–1.34 Å.

The relaxation of S2 on the coarser k-mesh, printed by the script:
step   energy/eV  volume/Å³  force/(eV/Å)  pressure/GPa  cycles
   1  -610.00155    672.388        0.8332         1.453      31
   2  -610.00965    659.028         0.835         2.158      14
   3  -610.13431     662.25        0.0969         0.066      12
   4  -610.13275    666.527        0.1134        -0.166      12
   5  -610.14112    664.984         0.024        -0.089      13
   6  -610.13994    661.739        0.0392         0.052      13

VASP's OSZICAR for S2, on the final 4×3×3 k-mesh:
       N       E                     dE             d eps       ncg     rms          rms(c)
DAV:   1     0.106966157918E+05    0.10697E+05   -0.19422E+05 24372   0.242E+03
DAV:   2     0.217590485723E+04   -0.85207E+04   -0.78031E+04 24816   0.121E+03
DAV:   3    -0.289963382494E+03   -0.24659E+04   -0.22813E+04 30816   0.615E+02
DAV:   4    -0.770135933695E+03   -0.48017E+03   -0.46654E+03 37848   0.323E+02
DAV:   5    -0.798107528562E+03   -0.27972E+02   -0.27161E+02 38808   0.860E+01
DAV:   6    -0.800001835476E+03   -0.18943E+01   -0.18649E+01 36120   0.190E+01    0.991E+01
DAV:   7    -0.637807550521E+03    0.16219E+03   -0.17065E+02 32964   0.667E+01    0.758E+01
DAV:   8    -0.617320961202E+03    0.20487E+02   -0.16913E+02 35340   0.118E+02    0.969E+01
DAV:   9    -0.612420052979E+03    0.49009E+01   -0.14731E+01 35640   0.176E+01    0.903E+01
DAV:  10    -0.610021154605E+03    0.23989E+01   -0.35432E+00 39300   0.943E+00    0.856E+01
DAV:  11    -0.606137654689E+03    0.38835E+01   -0.12123E+01 36564   0.165E+01    0.517E+01
DAV:  12    -0.609725683103E+03   -0.35880E+01   -0.45774E+00 36036   0.153E+01    0.747E+01
DAV:  13    -0.608152451310E+03    0.15732E+01   -0.14321E+00 36768   0.837E+00    0.282E+01
DAV:  14    -0.610157360737E+03   -0.20049E+01   -0.16724E+00 36276   0.991E+00    0.158E+01
DAV:  15    -0.610216387437E+03   -0.59027E-01   -0.54880E-01 38124   0.790E+00    0.790E+00
DAV:  16    -0.610120573510E+03    0.95814E-01   -0.27803E-01 37056   0.739E+00    0.624E+00
DAV:  17    -0.610143609113E+03   -0.23036E-01   -0.13204E-01 38364   0.430E+00    0.380E+00
DAV:  18    -0.610143517672E+03    0.91441E-04   -0.42932E-02 37296   0.124E+00    0.225E+00
DAV:  19    -0.610140149324E+03    0.33683E-02   -0.11159E-02 37620   0.971E-01    0.166E+00
DAV:  20    -0.610140708880E+03   -0.55956E-03   -0.57651E-03 33696   0.583E-01    0.123E+00
DAV:  21    -0.610142221814E+03   -0.15129E-02   -0.55612E-03 35028   0.575E-01    0.103E+00
DAV:  22    -0.610141641474E+03    0.58034E-03   -0.20589E-03 34836   0.378E-01    0.923E-01
DAV:  23    -0.610141605310E+03    0.36164E-04   -0.38407E-04 35688   0.178E-01    0.671E-01
DAV:  24    -0.610141218691E+03    0.38662E-03   -0.17246E-04 31932   0.166E-01    0.485E-01
DAV:  25    -0.610140378932E+03    0.83976E-03   -0.14290E-04 25032   0.330E-01    0.331E-01
DAV:  26    -0.610139985684E+03    0.39325E-03   -0.47883E-04 35448   0.227E-01    0.251E-01
DAV:  27    -0.610139792161E+03    0.19352E-03   -0.10834E-04 26316   0.143E-01    0.214E-01
DAV:  28    -0.610139592479E+03    0.19968E-03   -0.94667E-05 24108   0.181E-01    0.158E-01
DAV:  29    -0.610139505290E+03    0.87188E-04   -0.16881E-04 28200   0.152E-01    0.905E-02
DAV:  30    -0.610139507396E+03   -0.21052E-05   -0.10986E-04 25872   0.487E-02
   1 F= -.61013951E+03 E0= -.61013951E+03  d E =-.411009E-92  mag=    -2.9968

S3, as DFT relaxed it:
P1; a 7.877, b 9.830, c 10.529, α 111.3, β 104.6, γ 105.5
Na 0.024 0.936 0.802
Na 0.709 0.858 0.125
Na 0.563 0.743 0.371
Na 0.483 0.145 0.548
Mn 0.675 0.537 0.609
Si 0.877 0.087 0.528
Pt 0.402 0.406 0.002
Pt 0.252 0.880 0.112
Pb 0.865 0.427 0.941
Pb 0.197 0.482 0.688
Pb 0.757 0.309 0.288
Pb 0.166 0.251 0.224
C 0.121 0.736 0.427
Se 0.575 0.006 0.860
F 0.296 0.034 0.309
F 0.883 0.497 0.590
F 0.450 0.486 0.212
F 0.550 0.835 0.897
F 0.851 0.109 0.178
F 0.758 0.161 0.426
F 0.664 0.997 0.531
F 0.116 0.715 0.543
F 0.607 0.592 0.032
F 0.819 0.705 0.782
F 0.318 0.961 0.806
F 0.459 0.047 0.116
F 0.708 0.655 0.515
F 0.826 0.925 0.370
F 0.238 0.677 0.377
F 0.438 0.804 0.187
F 0.972 0.368 0.132
F 0.604 0.330 0.040
F 0.926 0.258 0.684
F 0.508 0.871 0.680
F 0.087 0.405 0.426
F 0.643 0.411 0.700
F 0.204 0.486 0.965
F 0.070 0.961 0.039
F 0.043 0.721 0.113
F 0.204 0.217 0.974
F 0.946 0.659 0.322
F 0.822 0.035 0.874
F 0.526 0.354 0.433
F 0.084 0.186 0.520
F 0.599 0.158 0.778
F 0.194 0.730 0.909
F 0.352 0.328 0.794
F 0.984 0.016 0.630
F 0.460 0.563 0.616
F 0.183 0.889 0.463
Na has 5 or 6 F at 2.20–2.62 Å; Mn has 6 F at 1.76–1.84 Å; Si has 6 F at 1.65–1.73 Å; Pt has 6 F at 1.93–1.95 Å; Pb has 6 or 8 F at 2.31–2.89 Å; Se has 5 F at 1.71–1.98 Å; C has 4 F at 1.32–1.34 Å.

The relaxation of S3 on the coarser k-mesh, printed by the script:
step   energy/eV  volume/Å³  force/(eV/Å)  pressure/GPa  cycles
   1  -609.94456    682.747        0.8743         1.461       5
   2  -609.95353     669.18        0.8924         2.131      14
   3  -610.07805    672.502        0.1278         0.038      13
   4    -610.074    674.519         0.116        -0.083      12
   5  -610.08414    673.902        0.0263        -0.027      13

VASP's OSZICAR for S3, on the final 4×3×3 k-mesh:
       N       E                     dE             d eps       ncg     rms          rms(c)
DAV:   1     0.107023867808E+05    0.10702E+05   -0.19330E+05 23988   0.241E+03
DAV:   2     0.216302238806E+04   -0.85394E+04   -0.78296E+04 25104   0.120E+03
DAV:   3    -0.294940295242E+03   -0.24580E+04   -0.22771E+04 30912   0.617E+02
DAV:   4    -0.770495783202E+03   -0.47556E+03   -0.46249E+03 37860   0.322E+02
DAV:   5    -0.797738636462E+03   -0.27243E+02   -0.26359E+02 38808   0.846E+01
DAV:   6    -0.799615645280E+03   -0.18770E+01   -0.18463E+01 36180   0.190E+01    0.990E+01
DAV:   7    -0.638046666286E+03    0.16157E+03   -0.18021E+02 32232   0.653E+01    0.763E+01
DAV:   8    -0.616549733957E+03    0.21497E+02   -0.16153E+02 35892   0.111E+02    0.972E+01
DAV:   9    -0.611593914363E+03    0.49558E+01   -0.14421E+01 35508   0.178E+01    0.891E+01
DAV:  10    -0.606690888505E+03    0.49030E+01   -0.52161E+00 38592   0.166E+01    0.705E+01
DAV:  11    -0.606075826629E+03    0.61506E+00   -0.24997E+01 37452   0.137E+01    0.501E+01
DAV:  12    -0.608176652829E+03   -0.21008E+01   -0.78154E-01 35292   0.852E+00    0.385E+01
DAV:  13    -0.610339390249E+03   -0.21627E+01   -0.17474E+00 37776   0.151E+01    0.199E+01
DAV:  14    -0.610258255205E+03    0.81135E-01   -0.73563E-01 37644   0.582E+00    0.121E+01
DAV:  15    -0.610168675828E+03    0.89579E-01   -0.42975E-01 36048   0.853E+00    0.458E+00
DAV:  16    -0.610115528229E+03    0.53148E-01   -0.18876E-01 38364   0.392E+00    0.398E+00
DAV:  17    -0.610113980845E+03    0.15474E-02   -0.30009E-02 37188   0.127E+00    0.203E+00
DAV:  18    -0.610103148278E+03    0.10833E-01   -0.70663E-03 38472   0.115E+00    0.120E+00
DAV:  19    -0.610088319943E+03    0.14828E-01   -0.14741E-02 37824   0.208E+00    0.581E-01
DAV:  20    -0.610088134238E+03    0.18571E-03   -0.17092E-02 35112   0.513E-01    0.601E-01
DAV:  21    -0.610087791636E+03    0.34260E-03   -0.12112E-03 34476   0.223E-01    0.441E-01
DAV:  22    -0.610085581118E+03    0.22105E-02   -0.13128E-03 36048   0.532E-01    0.246E-01
DAV:  23    -0.610084720952E+03    0.86017E-03   -0.13579E-03 36360   0.514E-01    0.168E-01
DAV:  24    -0.610084760889E+03   -0.39937E-04   -0.11003E-03 34236   0.159E-01    0.674E-02
DAV:  25    -0.610084717488E+03    0.43401E-04   -0.87636E-05 28212   0.816E-02    0.429E-02
DAV:  26    -0.610084685088E+03    0.32400E-04   -0.29270E-05 19224   0.104E-01    0.303E-02
DAV:  27    -0.610084689664E+03   -0.45762E-05   -0.83123E-05 23064   0.537E-02
   1 F= -.61008469E+03 E0= -.61008469E+03  d E =-.232682E-91  mag=     3.0003

S4, as DFT relaxed it:
P1; a 7.630, b 9.742, c 10.678, α 110.5, β 104.2, γ 105.7
Na 0.011 0.954 0.830
Na 0.744 0.850 0.122
Na 0.574 0.722 0.350
Na 0.470 0.152 0.549
Mn 0.411 0.410 0.023
Si 0.674 0.536 0.613
Pt 0.896 0.084 0.538
Pt 0.238 0.874 0.118
Pb 0.873 0.402 0.949
Pb 0.200 0.494 0.698
Pb 0.749 0.312 0.294
Pb 0.170 0.248 0.240
C 0.143 0.725 0.430
Se 0.551 0.007 0.866
F 0.276 0.031 0.308
F 0.869 0.496 0.581
F 0.445 0.458 0.211
F 0.288 0.919 0.804
F 0.846 0.110 0.197
F 0.743 0.174 0.439
F 0.641 0.966 0.528
F 0.145 0.708 0.547
F 0.609 0.600 0.088
F 0.666 0.427 0.708
F 0.531 0.135 0.767
F 0.451 0.821 0.197
F 0.823 0.702 0.759
F 0.845 0.905 0.360
F 0.261 0.664 0.378
F 0.038 0.704 0.122
F 0.978 0.376 0.158
F 0.598 0.327 0.040
F 0.949 0.267 0.717
F 0.533 0.873 0.705
F 0.087 0.397 0.434
F 0.519 0.358 0.462
F 0.227 0.494 0.010
F 0.428 0.053 0.115
F 0.028 0.939 0.045
F 0.226 0.221 0.972
F 0.960 0.648 0.333
F 0.567 0.847 0.919
F 0.675 0.628 0.506
F 0.156 0.206 0.548
F 0.832 0.099 0.899
F 0.188 0.719 0.926
F 0.384 0.375 0.842
F 0.026 0.989 0.639
F 0.473 0.565 0.635
F 0.205 0.877 0.460
Na has 6 or 8 F at 2.20–2.63 Å; Mn has 6 F at 1.79–1.83 Å; Si has 6 F at 1.65–1.74 Å; Pt has 6 F at 1.92–1.97 Å; Pb has 6 or 7 F at 2.29–2.74 Å; Se has 5 F at 1.70–1.97 Å; C has 4 F at 1.31–1.34 Å.

The relaxation of S4 on the coarser k-mesh, printed by the script:
step   energy/eV  volume/Å³  force/(eV/Å)  pressure/GPa  cycles
   1  -609.98705    670.689        0.8697          1.46      32
   2  -609.99114    657.363         0.865         2.213      14
   3  -610.11395    661.865        0.0978         0.021      14
   4  -610.09998    664.601        0.2008        -0.245      12
   5   -610.1243    664.629        0.0582        -0.074      14
   6  -610.12709    663.329        0.0395        -0.041      13

VASP's OSZICAR for S4, on the final 4×3×3 k-mesh:
       N       E                     dE             d eps       ncg     rms          rms(c)
DAV:   1     0.107574158387E+05    0.10757E+05   -0.19289E+05 23952   0.242E+03
DAV:   2     0.218196188684E+04   -0.85755E+04   -0.78616E+04 24888   0.121E+03
DAV:   3    -0.291449339072E+03   -0.24734E+04   -0.22905E+04 30648   0.618E+02
DAV:   4    -0.770580652109E+03   -0.47913E+03   -0.46540E+03 37896   0.322E+02
DAV:   5    -0.798130984572E+03   -0.27550E+02   -0.26686E+02 38784   0.848E+01
DAV:   6    -0.799999979422E+03   -0.18690E+01   -0.18398E+01 36072   0.190E+01    0.989E+01
DAV:   7    -0.637951014256E+03    0.16205E+03   -0.17360E+02 32760   0.667E+01    0.763E+01
DAV:   8    -0.617270765872E+03    0.20680E+02   -0.16828E+02 35784   0.117E+02    0.980E+01
DAV:   9    -0.612558779091E+03    0.47120E+01   -0.13915E+01 35592   0.171E+01    0.886E+01
DAV:  10    -0.607260049926E+03    0.52987E+01   -0.57331E+00 38724   0.175E+01    0.735E+01
DAV:  11    -0.605960809895E+03    0.12992E+01   -0.16805E+01 36216   0.111E+01    0.500E+01
DAV:  12    -0.607747472018E+03   -0.17867E+01   -0.10144E+00 36108   0.614E+00    0.402E+01
DAV:  13    -0.610024950577E+03   -0.22775E+01   -0.13674E+00 37704   0.121E+01    0.200E+01
DAV:  14    -0.610025034653E+03   -0.84076E-04   -0.92661E-01 37008   0.108E+01    0.103E+01
DAV:  15    -0.610110865124E+03   -0.85830E-01   -0.41007E-01 37560   0.696E+00    0.650E+00
DAV:  16    -0.610110740603E+03    0.12452E-03   -0.18243E-01 36960   0.205E+00    0.545E+00
DAV:  17    -0.610122439777E+03   -0.11699E-01   -0.21897E-02 36096   0.124E+00    0.325E+00
DAV:  18    -0.610129768446E+03   -0.73287E-02   -0.13647E-02 36612   0.118E+00    0.964E-01
DAV:  19    -0.610127424029E+03    0.23444E-02   -0.11578E-02 35952   0.108E+00    0.701E-01
DAV:  20    -0.610127052314E+03    0.37171E-03   -0.18428E-03 37764   0.285E-01    0.524E-01
DAV:  21    -0.610126793183E+03    0.25913E-03   -0.17874E-03 36252   0.398E-01    0.285E-01
DAV:  22    -0.610126817146E+03   -0.23963E-04   -0.10733E-03 36264   0.221E-01    0.122E-01
DAV:  23    -0.610126779082E+03    0.38064E-04   -0.21607E-04 35880   0.125E-01    0.422E-02
DAV:  24    -0.610126762640E+03    0.16443E-04   -0.36532E-05 18888   0.468E-02    0.269E-02
DAV:  25    -0.610126754695E+03    0.79448E-05   -0.14857E-05 14412   0.513E-02
   1 F= -.61012675E+03 E0= -.61012675E+03  d E =-.162698E-90  mag=     3.0002

S7, as DFT relaxed it:
P1; a 8.019, b 9.968, c 10.161, α 111.6, β 104.6, γ 106.3
Na 0.014 0.925 0.784
Na 0.790 0.843 0.089
Na 0.581 0.755 0.381
Na 0.353 0.138 0.584
Mn 0.671 0.532 0.615
Si 0.897 0.093 0.526
Pt 0.399 0.418 0.007
Pt 0.243 0.887 0.121
Pb 0.857 0.420 0.922
Pb 0.200 0.502 0.697
Pb 0.747 0.290 0.275
Pb 0.164 0.257 0.226
C 0.103 0.713 0.411
Se 0.571 0.998 0.854
F 0.291 0.052 0.323
F 0.884 0.504 0.606
F 0.441 0.498 0.223
F 0.534 0.826 0.887
F 0.853 0.098 0.168
F 0.766 0.162 0.430
F 0.713 0.003 0.554
F 0.104 0.711 0.540
F 0.592 0.610 0.043
F 0.790 0.669 0.816
F 0.320 0.966 0.807
F 0.451 0.044 0.120
F 0.739 0.691 0.566
F 0.836 0.930 0.359
F 0.216 0.652 0.362
F 0.415 0.813 0.211
F 0.952 0.344 0.106
F 0.602 0.348 0.040
F 0.961 0.267 0.694
F 0.486 0.863 0.662
F 0.077 0.414 0.424
F 0.608 0.370 0.662
F 0.202 0.494 0.974
F 0.067 0.965 0.035
F 0.026 0.734 0.119
F 0.209 0.223 0.973
F 0.926 0.630 0.304
F 0.803 0.009 0.854
F 0.544 0.383 0.413
F 0.092 0.195 0.504
F 0.597 0.153 0.774
F 0.182 0.731 0.912
F 0.357 0.342 0.791
F 0.036 0.036 0.627
F 0.452 0.549 0.607
F 0.163 0.861 0.435
Na has 5 to 7 F at 2.17–2.66 Å; Mn has 6 F at 1.78–1.82 Å; Si has 6 F at 1.65–1.75 Å; Pt has 6 F at 1.93–1.96 Å; Pb has 7 or 8 F at 2.30–2.84 Å; Se has 5 F at 1.72–1.99 Å; C has 4 F at 1.32–1.33 Å.

The relaxation of S7 on the coarser k-mesh, printed by the script:
step   energy/eV  volume/Å³  force/(eV/Å)  pressure/GPa  cycles
   1  -609.91985    673.814        0.9157          1.49      27
   2  -609.92238    660.427        0.9453         2.211      11
   3  -610.05732     666.49        0.1423         0.033      13
   4   -610.0594    665.896        0.1174        -0.101      13
   5  -610.06547      664.9        0.0578        -0.037      12
   6  -610.06375      664.6        0.0707        -0.003      13
   7  -610.06903    664.585         0.033         0.024      13

VASP's OSZICAR for S7, on the final 4×3×3 k-mesh:
       N       E                     dE             d eps       ncg     rms          rms(c)
DAV:   1     0.107201945934E+05    0.10720E+05   -0.19361E+05 24096   0.242E+03
DAV:   2     0.218363311819E+04   -0.85366E+04   -0.78260E+04 24768   0.121E+03
DAV:   3    -0.285491772477E+03   -0.24691E+04   -0.22828E+04 30708   0.617E+02
DAV:   4    -0.769861898403E+03   -0.48437E+03   -0.47064E+03 37896   0.327E+02
DAV:   5    -0.797712742794E+03   -0.27851E+02   -0.26929E+02 38760   0.853E+01
DAV:   6    -0.799619067793E+03   -0.19063E+01   -0.18748E+01 36168   0.192E+01    0.990E+01
DAV:   7    -0.638723898478E+03    0.16090E+03   -0.16985E+02 32484   0.656E+01    0.766E+01
DAV:   8    -0.615963021414E+03    0.22761E+02   -0.15602E+02 35868   0.113E+02    0.967E+01
DAV:   9    -0.610627143600E+03    0.53359E+01   -0.14418E+01 35472   0.181E+01    0.876E+01
DAV:  10    -0.605941812194E+03    0.46853E+01   -0.11276E+01 38328   0.183E+01    0.550E+01
DAV:  11    -0.609033975520E+03   -0.30922E+01   -0.13073E+00 36204   0.108E+01    0.440E+01
DAV:  12    -0.611370266677E+03   -0.23363E+01   -0.38771E+00 37920   0.188E+01    0.312E+01
DAV:  13    -0.611324311586E+03    0.45955E-01   -0.12885E+00 36756   0.583E+00    0.250E+01
DAV:  14    -0.611066599347E+03    0.25771E+00   -0.92920E-01 35472   0.111E+01    0.685E+00
DAV:  15    -0.610742310016E+03    0.32429E+00   -0.35449E-01 38028   0.589E+00    0.468E+00
DAV:  16    -0.610484368683E+03    0.25794E+00   -0.11813E-01 37848   0.516E+00    0.378E+00
DAV:  17    -0.610321851016E+03    0.16252E+00   -0.88371E-02 38484   0.381E+00    0.297E+00
DAV:  18    -0.610204050786E+03    0.11780E+00   -0.47066E-02 38856   0.339E+00    0.243E+00
DAV:  19    -0.610095172915E+03    0.10888E+00   -0.72823E-02 38004   0.563E+00    0.109E+00
DAV:  20    -0.610071206921E+03    0.23966E-01   -0.92966E-02 37032   0.328E+00    0.517E-01
DAV:  21    -0.610076328439E+03   -0.51215E-02   -0.34085E-02 35964   0.165E+00    0.644E-01
DAV:  22    -0.610079137597E+03   -0.28092E-02   -0.37567E-03 37884   0.605E-01    0.646E-01
DAV:  23    -0.610074097406E+03    0.50402E-02   -0.24581E-03 37500   0.971E-01    0.420E-01
DAV:  24    -0.610070468103E+03    0.36293E-02   -0.49863E-03 36540   0.138E+00    0.173E-01
DAV:  25    -0.610070699253E+03   -0.23115E-03   -0.37667E-03 34668   0.246E-01    0.113E-01
DAV:  26    -0.610070667510E+03    0.31742E-04   -0.18974E-04 33168   0.131E-01    0.582E-02
DAV:  27    -0.610070627122E+03    0.40388E-04   -0.36617E-05 20268   0.153E-01    0.453E-02
DAV:  28    -0.610070646600E+03   -0.19477E-04   -0.21112E-04 32100   0.107E-01    0.372E-02
DAV:  29    -0.610070649262E+03   -0.26624E-05   -0.37630E-05 17256   0.394E-02
   1 F= -.61007065E+03 E0= -.61007065E+03  d E =-.662417E-57  mag=     3.0003

S8, as DFT relaxed it:
P1; a 8.033, b 9.993, c 10.157, α 111.7, β 104.6, γ 106.4
Na 0.020 0.927 0.780
Na 0.793 0.843 0.086
Na 0.586 0.755 0.376
Na 0.353 0.138 0.582
Mn 0.673 0.531 0.612
Si 0.902 0.094 0.523
Pt 0.401 0.419 0.005
Pt 0.244 0.887 0.119
Pb 0.859 0.419 0.918
Pb 0.203 0.503 0.694
Pb 0.749 0.289 0.271
Pb 0.166 0.257 0.222
C 0.107 0.712 0.407
Se 0.576 0.997 0.851
F 0.290 0.052 0.320
F 0.886 0.503 0.603
F 0.439 0.497 0.221
F 0.536 0.827 0.884
F 0.855 0.098 0.164
F 0.770 0.159 0.425
F 0.719 0.002 0.552
F 0.111 0.713 0.539
F 0.591 0.616 0.047
F 0.791 0.666 0.814
F 0.325 0.967 0.806
F 0.455 0.043 0.120
F 0.743 0.690 0.564
F 0.843 0.930 0.357
F 0.218 0.649 0.358
F 0.413 0.813 0.211
F 0.952 0.342 0.100
F 0.607 0.353 0.039
F 0.964 0.267 0.690
F 0.489 0.863 0.658
F 0.079 0.414 0.421
F 0.609 0.368 0.657
F 0.203 0.493 0.972
F 0.073 0.966 0.030
F 0.026 0.734 0.114
F 0.215 0.222 0.969
F 0.929 0.628 0.303
F 0.806 0.005 0.849
F 0.546 0.383 0.409
F 0.096 0.197 0.502
F 0.601 0.153 0.770
F 0.186 0.731 0.910
F 0.365 0.347 0.791
F 0.043 0.039 0.626
F 0.455 0.548 0.604
F 0.165 0.859 0.429
Na has 5 to 7 F at 2.17–2.62 Å; Mn has 6 F at 1.78–1.82 Å; Si has 6 F at 1.65–1.75 Å; Pt has 6 F at 1.93–1.96 Å; Pb has 7 or 8 F at 2.30–2.86 Å; Se has 5 F at 1.72–1.99 Å; C has 4 F at 1.32–1.33 Å.

The relaxation of S8 on the coarser k-mesh, printed by the script:
step   energy/eV  volume/Å³  force/(eV/Å)  pressure/GPa  cycles
   1  -609.92836    673.124        0.9117         1.491      29
   2  -609.93028    659.751        0.9382         2.298      14
   3  -610.06137    664.494        0.1362         0.007      14
   4  -610.05728    665.843        0.1522         -0.03      12
   5  -610.07022    666.191        0.0313        -0.024      13

VASP's OSZICAR for S8, on the final 4×3×3 k-mesh:
       N       E                     dE             d eps       ncg     rms          rms(c)
DAV:   1     0.106947370468E+05    0.10695E+05   -0.19347E+05 24168   0.241E+03
DAV:   2     0.217553837709E+04   -0.85192E+04   -0.78132E+04 24864   0.121E+03
DAV:   3    -0.295133162998E+03   -0.24707E+04   -0.22859E+04 30912   0.615E+02
DAV:   4    -0.769884886128E+03   -0.47475E+03   -0.46122E+03 37800   0.319E+02
DAV:   5    -0.797765668963E+03   -0.27881E+02   -0.26962E+02 38820   0.851E+01
DAV:   6    -0.799668773762E+03   -0.19031E+01   -0.18691E+01 36000   0.190E+01    0.989E+01
DAV:   7    -0.638872643369E+03    0.16080E+03   -0.16868E+02 32436   0.655E+01    0.767E+01
DAV:   8    -0.615882913577E+03    0.22990E+02   -0.15543E+02 35880   0.114E+02    0.967E+01
DAV:   9    -0.610558861942E+03    0.53241E+01   -0.14367E+01 35484   0.180E+01    0.879E+01
DAV:  10    -0.605938069048E+03    0.46208E+01   -0.10656E+01 38448   0.177E+01    0.554E+01
DAV:  11    -0.609119551485E+03   -0.31815E+01   -0.13456E+00 36120   0.104E+01    0.443E+01
DAV:  12    -0.611186930022E+03   -0.20674E+01   -0.36679E+00 37920   0.213E+01    0.334E+01
DAV:  13    -0.611493768596E+03   -0.30684E+00   -0.12720E+00 35580   0.530E+00    0.240E+01
DAV:  14    -0.611175788648E+03    0.31798E+00   -0.78890E-01 36864   0.101E+01    0.754E+00
DAV:  15    -0.610779907804E+03    0.39588E+00   -0.31731E-01 38172   0.629E+00    0.495E+00
DAV:  16    -0.610498765682E+03    0.28114E+00   -0.13563E-01 37704   0.528E+00    0.404E+00
DAV:  17    -0.610331061438E+03    0.16770E+00   -0.95112E-02 38400   0.390E+00    0.320E+00
DAV:  18    -0.610227636635E+03    0.10342E+00   -0.42911E-02 38700   0.296E+00    0.268E+00
DAV:  19    -0.610111428225E+03    0.11621E+00   -0.46143E-02 38328   0.510E+00    0.141E+00
DAV:  20    -0.610067131524E+03    0.44297E-01   -0.11886E-01 38232   0.560E+00    0.453E-01
DAV:  21    -0.610073381595E+03   -0.62501E-02   -0.78537E-02 31272   0.132E+00    0.593E-01
DAV:  22    -0.610075134238E+03   -0.17526E-02   -0.65863E-03 36396   0.170E+00    0.541E-01
DAV:  23    -0.610077108496E+03   -0.19743E-02   -0.89070E-03 35736   0.536E-01    0.457E-01
DAV:  24    -0.610074432273E+03    0.26762E-02   -0.15363E-03 37392   0.658E-01    0.320E-01
DAV:  25    -0.610072007401E+03    0.24249E-02   -0.26096E-03 36864   0.101E+00    0.146E-01
DAV:  26    -0.610072076091E+03   -0.68690E-04   -0.23033E-03 35808   0.182E-01    0.128E-01
DAV:  27    -0.610071938175E+03    0.13792E-03   -0.83200E-05 24240   0.219E-01    0.645E-02
DAV:  28    -0.610071913864E+03    0.24311E-04   -0.20710E-04 31608   0.166E-01    0.299E-02
DAV:  29    -0.610071931522E+03   -0.17658E-04   -0.13818E-04 30984   0.538E-02    0.195E-02
DAV:  30    -0.610071930366E+03    0.11561E-05   -0.66967E-06 14148   0.261E-02
   1 F= -.61007193E+03 E0= -.61007193E+03  d E =-.157080E-62  mag=     2.9999

S9, as DFT relaxed it:
P1; a 7.667, b 10.097, c 10.196, α 112.2, β 98.4, γ 105.9
Na 0.062 0.416 0.552
Na 0.362 0.272 0.107
Na 0.717 0.838 0.820
Na 0.768 0.629 0.336
Mn 0.642 0.458 0.525
Si 0.564 0.609 0.040
Pt 0.938 0.084 0.605
Pt 0.864 0.257 0.100
Pb 0.512 0.212 0.667
Pb 0.008 0.535 0.961
Pb 0.513 0.997 0.254
Pb 0.032 0.967 0.226
C 0.286 0.668 0.415
Se 0.232 0.850 0.861
F 0.021 0.281 0.282
F 0.672 0.032 0.515
F 0.575 0.739 0.210
F 0.267 0.045 0.896
F 0.288 0.087 0.177
F 0.643 0.261 0.454
F 0.856 0.513 0.473
F 0.453 0.779 0.475
F 0.553 0.481 0.109
F 0.865 0.007 0.742
F 0.423 0.861 0.773
F 0.636 0.208 0.162
F 0.925 0.885 0.465
F 0.510 0.431 0.351
F 0.152 0.728 0.412
F 0.904 0.473 0.173
F 0.202 0.791 0.145
F 0.327 0.546 0.985
F 0.779 0.482 0.699
F 0.087 0.801 0.693
F 0.321 0.034 0.418
F 0.949 0.290 0.728
F 0.809 0.675 0.102
F 0.829 0.041 0.036
F 0.087 0.307 0.033
F 0.582 0.745 0.979
F 0.276 0.575 0.280
F 0.999 0.823 0.920
F 0.007 0.165 0.466
F 0.426 0.385 0.572
F 0.166 0.628 0.785
F 0.710 0.236 0.918
F 0.571 0.483 0.880
F 0.654 0.650 0.602
F 0.205 0.146 0.698
F 0.263 0.591 0.496
Na has 6 or 7 F at 2.18–2.68 Å; Mn has 6 F at 1.77–1.84 Å; Si has 6 F at 1.67–1.74 Å; Pt has 6 F at 1.92–1.96 Å; Pb has 5 to 8 F at 2.24–2.84 Å; Se has 5 F at 1.70–1.96 Å; C has 4 F at 1.32–1.33 Å.

The relaxation of S9 on the coarser k-mesh, printed by the script:
step   energy/eV  volume/Å³  force/(eV/Å)  pressure/GPa  cycles
   1  -609.87678    687.054        0.9155         1.466      30
   2  -609.88142    673.403        0.9247         2.178      14
   3  -610.00798     677.23          0.09          0.01      14
   4  -610.00636    680.689        0.1585        -0.196      13
   5  -610.02029    679.377        0.0459        -0.031      14
   6  -610.01437      675.6        0.1498         0.052      13
   7  -610.02761    677.245        0.0474          0.02      13
   8  -610.03062    677.451        0.1014        -0.072      12
   9  -610.03351    677.127        0.0657        -0.092      13
  10  -610.03204    674.764        0.1488        -0.195      14
  11  -610.03351    677.127        0.0656        -0.102      29
  12  -610.00281    663.673        0.0839         0.672      14
  13  -610.03661    676.136        0.0167        -0.108      13
  14   -610.0289    671.898        0.0954         0.254      14
  15  -610.03848     674.13        0.0374         0.154      14
  16  -610.03329    673.516        0.2352         0.001      12
  17  -610.04022    674.381        0.0308         0.045      11

VASP's OSZICAR for S9, on the final 4×3×3 k-mesh:
       N       E                     dE             d eps       ncg     rms          rms(c)
DAV:   1     0.106626941121E+05    0.10663E+05   -0.19409E+05 24240   0.240E+03
DAV:   2     0.216646230003E+04   -0.84962E+04   -0.78020E+04 24900   0.120E+03
DAV:   3    -0.290026961187E+03   -0.24565E+04   -0.22718E+04 30576   0.613E+02
DAV:   4    -0.770052881080E+03   -0.48003E+03   -0.46672E+03 37920   0.324E+02
DAV:   5    -0.797313417127E+03   -0.27261E+02   -0.26427E+02 38772   0.843E+01
DAV:   6    -0.799217087565E+03   -0.19037E+01   -0.18677E+01 36288   0.190E+01    0.982E+01
DAV:   7    -0.636080658831E+03    0.16314E+03   -0.15722E+02 32940   0.646E+01    0.758E+01
DAV:   8    -0.617396103361E+03    0.18685E+02   -0.16613E+02 35568   0.109E+02    0.993E+01
DAV:   9    -0.612576235937E+03    0.48199E+01   -0.12624E+01 35844   0.166E+01    0.911E+01
DAV:  10    -0.606680878646E+03    0.58954E+01   -0.61269E+00 38448   0.180E+01    0.713E+01
DAV:  11    -0.606050340859E+03    0.63054E+00   -0.47313E+01 37644   0.204E+01    0.487E+01
DAV:  12    -0.608087814436E+03   -0.20375E+01   -0.12931E+00 35688   0.131E+01    0.349E+01
DAV:  13    -0.610138383108E+03   -0.20506E+01   -0.10689E+00 37620   0.116E+01    0.204E+01
DAV:  14    -0.610123781704E+03    0.14601E-01   -0.79943E-01 37404   0.733E+00    0.135E+01
DAV:  15    -0.610045994038E+03    0.77788E-01   -0.59465E-01 36360   0.940E+00    0.541E+00
DAV:  16    -0.610077904658E+03   -0.31911E-01   -0.15876E-01 36696   0.342E+00    0.151E+00
DAV:  17    -0.610070507170E+03    0.73975E-02   -0.18540E-02 38976   0.866E-01    0.907E-01
DAV:  18    -0.610058364064E+03    0.12143E-01   -0.74837E-03 38100   0.125E+00    0.658E-01
DAV:  19    -0.610049472298E+03    0.88918E-02   -0.84325E-03 38388   0.108E+00    0.731E-01
DAV:  20    -0.610043629518E+03    0.58428E-02   -0.45246E-03 37572   0.108E+00    0.338E-01
DAV:  21    -0.610041419737E+03    0.22098E-02   -0.39083E-03 37932   0.774E-01    0.174E-01
DAV:  22    -0.610040717277E+03    0.70246E-03   -0.15741E-03 37728   0.402E-01    0.117E-01
DAV:  23    -0.610040579389E+03    0.13789E-03   -0.74297E-04 32484   0.161E-01    0.127E-01
DAV:  24    -0.610040583090E+03   -0.37009E-05   -0.14886E-04 30588   0.746E-02
   1 F= -.61004058E+03 E0= -.61004058E+03  d E =-.265429E-94  mag=     3.0009

S12, as DFT relaxed it:
P1; a 7.623, b 9.837, c 10.631, α 110.5, β 104.2, γ 106.1
Na 0.029 0.962 0.822
Na 0.729 0.844 0.106
Na 0.558 0.718 0.325
Na 0.462 0.148 0.536
Mn 0.665 0.536 0.594
Si 0.400 0.411 0.009
Pt 0.226 0.872 0.103
Pt 0.884 0.080 0.521
Pb 0.862 0.412 0.934
Pb 0.198 0.485 0.684
Pb 0.735 0.307 0.276
Pb 0.150 0.240 0.215
C 0.135 0.719 0.416
Se 0.561 0.007 0.857
F 0.267 0.029 0.293
F 0.874 0.489 0.574
F 0.429 0.455 0.186
F 0.558 0.841 0.900
F 0.825 0.103 0.175
F 0.731 0.169 0.421
F 0.626 0.960 0.506
F 0.140 0.702 0.534
F 0.579 0.593 0.070
F 0.820 0.714 0.752
F 0.294 0.926 0.789
F 0.411 0.048 0.094
F 0.686 0.631 0.479
F 0.838 0.903 0.344
F 0.246 0.654 0.358
F 0.445 0.823 0.180
F 0.955 0.367 0.135
F 0.582 0.341 0.028
F 0.933 0.263 0.700
F 0.534 0.880 0.690
F 0.073 0.386 0.413
F 0.637 0.426 0.700
F 0.222 0.484 0.994
F 0.012 0.931 0.030
F 0.031 0.704 0.113
F 0.230 0.230 0.959
F 0.949 0.646 0.321
F 0.837 0.080 0.892
F 0.499 0.346 0.433
F 0.148 0.205 0.537
F 0.560 0.149 0.765
F 0.173 0.714 0.910
F 0.375 0.372 0.837
F 0.015 0.988 0.623
F 0.450 0.575 0.605
F 0.203 0.870 0.447
Na has 6 to 8 F at 2.20–2.62 Å; Mn has 6 F at 1.76–1.85 Å; Si has 6 F at 1.68–1.72 Å; Pt has 6 F at 1.91–1.98 Å; Pb has 5 or 7 F at 2.30–2.76 Å; Se has 5 F at 1.70–1.96 Å; C has 4 F at 1.31–1.34 Å.

The relaxation of S12 on the coarser k-mesh, printed by the script:
step   energy/eV  volume/Å³  force/(eV/Å)  pressure/GPa  cycles
   1  -609.95335    673.901        0.8775         1.427      32
   2  -609.96431     660.51        0.8641         2.139      14
   3  -610.08866    663.312        0.1063         0.029      12
   4  -610.08504    667.762          0.09        -0.173      12
   5  -610.09716    665.929        0.0362        -0.083      13
   6  -610.09587    662.147        0.0653          0.02      13
   7  -610.10041    663.142        0.0386             0      14

VASP's OSZICAR for S12, on the final 4×3×3 k-mesh:
       N       E                     dE             d eps       ncg     rms          rms(c)
DAV:   1     0.107273181125E+05    0.10727E+05   -0.19350E+05 24156   0.242E+03
DAV:   2     0.219584721930E+04   -0.85315E+04   -0.78144E+04 24756   0.121E+03
DAV:   3    -0.284008492207E+03   -0.24799E+04   -0.22945E+04 30672   0.617E+02
DAV:   4    -0.769925742880E+03   -0.48592E+03   -0.47208E+03 37884   0.326E+02
DAV:   5    -0.798121521791E+03   -0.28196E+02   -0.27352E+02 38784   0.859E+01
DAV:   6    -0.800026040647E+03   -0.19045E+01   -0.18758E+01 36108   0.191E+01    0.993E+01
DAV:   7    -0.638153349287E+03    0.16187E+03   -0.16378E+02 32568   0.658E+01    0.768E+01
DAV:   8    -0.617005067171E+03    0.21148E+02   -0.16772E+02 35748   0.113E+02    0.984E+01
DAV:   9    -0.612278959817E+03    0.47261E+01   -0.13576E+01 35736   0.169E+01    0.896E+01
DAV:  10    -0.606707472936E+03    0.55715E+01   -0.73225E+00 38388   0.185E+01    0.763E+01
DAV:  11    -0.606129637374E+03    0.57784E+00   -0.57647E+00 35040   0.630E+00    0.518E+01
DAV:  12    -0.608726732574E+03   -0.25971E+01   -0.10645E+00 35760   0.884E+00    0.416E+01
DAV:  13    -0.610784746264E+03   -0.20580E+01   -0.22118E+00 37476   0.148E+01    0.249E+01
DAV:  14    -0.610581756824E+03    0.20299E+00   -0.99083E-01 36720   0.754E+00    0.164E+01
DAV:  15    -0.610173943707E+03    0.40781E+00   -0.80279E-01 36720   0.128E+01    0.108E+01
DAV:  16    -0.610144138310E+03    0.29805E-01   -0.34215E-01 38652   0.390E+00    0.915E+00
DAV:  17    -0.610131075940E+03    0.13062E-01   -0.47252E-02 37560   0.364E+00    0.690E+00
DAV:  18    -0.610111905573E+03    0.19170E-01   -0.61208E-02 38220   0.335E+00    0.546E+00
DAV:  19    -0.610122063387E+03   -0.10158E-01   -0.67769E-02 37272   0.470E+00    0.338E+00
DAV:  20    -0.610128928040E+03   -0.68647E-02   -0.93739E-02 32472   0.123E+00    0.286E+00
DAV:  21    -0.610111160652E+03    0.17767E-01   -0.89066E-03 34920   0.184E+00    0.301E+00
DAV:  22    -0.610110053500E+03    0.11072E-02   -0.15645E-02 35784   0.654E-01    0.212E+00
DAV:  23    -0.610104762384E+03    0.52911E-02   -0.62827E-03 38844   0.120E+00    0.141E+00
DAV:  24    -0.610103225084E+03    0.15373E-02   -0.30124E-03 37536   0.537E-01    0.103E+00
DAV:  25    -0.610101486419E+03    0.17387E-02   -0.64655E-04 37128   0.406E-01    0.791E-01
DAV:  26    -0.610101328354E+03    0.15806E-03   -0.11039E-03 36756   0.288E-01    0.338E-01
DAV:  27    -0.610101073064E+03    0.25529E-03   -0.55152E-04 36852   0.179E-01    0.133E-01
DAV:  28    -0.610100851727E+03    0.22134E-03   -0.22288E-04 34500   0.153E-01    0.118E-01
DAV:  29    -0.610100602812E+03    0.24891E-03   -0.11072E-04 27516   0.209E-01    0.116E-01
DAV:  30    -0.610100527568E+03    0.75244E-04   -0.17915E-04 31596   0.112E-01    0.785E-02
DAV:  31    -0.610100516468E+03    0.11101E-04   -0.10940E-04 28812   0.571E-02
   1 F= -.61010052E+03 E0= -.61010052E+03  d E =-.105683-118  mag=     2.9997

S47, as DFT relaxed it:
P1; a 7.811, b 9.971, c 10.223, α 111.9, β 105.6, γ 104.0
Na 0.039 0.923 0.798
Na 0.585 0.748 0.405
Na 0.381 0.121 0.578
Na 0.722 0.269 0.270
Mn 0.672 0.532 0.613
Si 0.885 0.086 0.523
Pt 0.400 0.396 0.008
Pt 0.265 0.882 0.119
Pb 0.756 0.850 0.094
Pb 0.877 0.439 0.923
Pb 0.198 0.472 0.673
Pb 0.165 0.280 0.239
C 0.105 0.709 0.425
Se 0.578 0.010 0.849
F 0.331 0.034 0.329
F 0.900 0.509 0.655
F 0.431 0.498 0.222
F 0.507 0.821 0.864
F 0.850 0.109 0.149
F 0.775 0.147 0.408
F 0.679 0.004 0.532
F 0.118 0.708 0.556
F 0.618 0.567 0.038
F 0.746 0.655 0.818
F 0.330 0.002 0.793
F 0.461 0.034 0.108
F 0.770 0.701 0.590
F 0.837 0.912 0.365
F 0.225 0.650 0.375
F 0.458 0.800 0.180
F 0.982 0.372 0.108
F 0.589 0.310 0.063
F 0.946 0.260 0.681
F 0.493 0.881 0.656
F 0.046 0.402 0.419
F 0.571 0.365 0.640
F 0.216 0.489 0.955
F 0.075 0.965 0.054
F 0.057 0.731 0.126
F 0.193 0.219 0.977
F 0.927 0.626 0.322
F 0.807 0.992 0.851
F 0.598 0.404 0.413
F 0.098 0.171 0.508
F 0.636 0.166 0.786
F 0.181 0.738 0.903
F 0.365 0.305 0.795
F 0.003 0.023 0.634
F 0.440 0.550 0.566
F 0.156 0.855 0.447
Na has 6 F at 2.19–2.64 Å; Mn has 6 F at 1.79–1.82 Å; Si has 6 F at 1.66–1.75 Å; Pt has 6 F at 1.93–1.98 Å; Pb has 4 to 7 F at 2.25–2.73 Å; Se has 5 F at 1.73–1.90 Å; C has 4 F at 1.32–1.33 Å.

The relaxation of S47 on the coarser k-mesh, printed by the script:
step   energy/eV  volume/Å³  force/(eV/Å)  pressure/GPa  cycles
   1  -609.85068    667.348        0.8645         1.468      30
   2  -609.86468     654.09        0.8693         2.224      14
   3  -609.99228    656.887        0.0719        -0.023      14
   4  -609.99114    658.602        0.0911        -0.056      12
   5   -609.9982    658.482        0.0487        -0.027      13
   6  -609.99879    658.605         0.051         -0.09      13
   7  -610.00172    657.446        0.0265        -0.047      13

VASP's OSZICAR for S47, on the final 4×3×3 k-mesh:
       N       E                     dE             d eps       ncg     rms          rms(c)
DAV:   1     0.107369800384E+05    0.10737E+05   -0.19382E+05 24216   0.243E+03
DAV:   2     0.218412311360E+04   -0.85529E+04   -0.78313E+04 24624   0.121E+03
DAV:   3    -0.286168413736E+03   -0.24703E+04   -0.22866E+04 30408   0.616E+02
DAV:   4    -0.770453329557E+03   -0.48428E+03   -0.47086E+03 37932   0.327E+02
DAV:   5    -0.797937198426E+03   -0.27484E+02   -0.26582E+02 38760   0.850E+01
DAV:   6    -0.799840152042E+03   -0.19030E+01   -0.18711E+01 36228   0.191E+01    0.986E+01
DAV:   7    -0.638805120454E+03    0.16104E+03   -0.17443E+02 32916   0.654E+01    0.761E+01
DAV:   8    -0.616018299807E+03    0.22787E+02   -0.15925E+02 36312   0.114E+02    0.966E+01
DAV:   9    -0.610670032624E+03    0.53483E+01   -0.14268E+01 36264   0.177E+01    0.887E+01
DAV:  10    -0.607823022185E+03    0.28470E+01   -0.38013E+00 39216   0.104E+01    0.839E+01
DAV:  11    -0.605824802401E+03    0.19982E+01   -0.25220E+01 36504   0.167E+01    0.509E+01
DAV:  12    -0.607505627482E+03   -0.16808E+01   -0.22797E+00 36672   0.156E+01    0.482E+01
DAV:  13    -0.608826694280E+03   -0.13211E+01   -0.69645E-01 37224   0.617E+00    0.331E+01
DAV:  14    -0.610841435079E+03   -0.20147E+01   -0.85023E-01 38280   0.902E+00    0.221E+01
DAV:  15    -0.610652204348E+03    0.18923E+00   -0.97342E-01 37656   0.882E+00    0.151E+01
DAV:  16    -0.610222725025E+03    0.42948E+00   -0.72878E-01 34560   0.114E+01    0.476E+00
DAV:  17    -0.610138440601E+03    0.84284E-01   -0.30073E-01 38088   0.487E+00    0.311E+00
DAV:  18    -0.610134571909E+03    0.38687E-02   -0.36470E-02 38448   0.207E+00    0.182E+00
DAV:  19    -0.610048206718E+03    0.86365E-01   -0.46172E-02 38976   0.453E+00    0.122E+00
DAV:  20    -0.610019229561E+03    0.28977E-01   -0.62241E-02 38004   0.232E+00    0.112E+00
DAV:  21    -0.610017503624E+03    0.17259E-02   -0.21632E-02 36300   0.735E-01    0.859E-01
DAV:  22    -0.610011590928E+03    0.59127E-02   -0.18451E-03 35928   0.505E-01    0.669E-01
DAV:  23    -0.610002248794E+03    0.93421E-02   -0.88307E-03 37020   0.181E+00    0.293E-01
DAV:  24    -0.610002165035E+03    0.83759E-04   -0.79112E-03 37032   0.531E-01    0.173E-01
DAV:  25    -0.610002285357E+03   -0.12032E-03   -0.11810E-03 36912   0.205E-01    0.115E-01
DAV:  26    -0.610002156240E+03    0.12912E-03   -0.10254E-04 26880   0.128E-01    0.726E-02
DAV:  27    -0.610002104471E+03    0.51768E-04   -0.24606E-04 32448   0.149E-01    0.413E-02
DAV:  28    -0.610002104510E+03   -0.38570E-07   -0.76053E-05 23544   0.586E-02
   1 F= -.61000210E+03 E0= -.61000210E+03  d E =-.331435E-19  mag=    -2.9998

S101, as DFT relaxed it:
P1; a 7.740, b 10.258, c 10.363, α 83.1, β 69.5, γ 69.5
Na 0.246 0.229 0.748
Na 0.240 0.145 0.356
Na 0.736 0.854 0.655
Na 0.471 0.489 0.503
Mn 0.970 0.495 0.506
Si 0.463 0.008 0.001
Pt 0.251 0.886 0.601
Pt 0.741 0.095 0.403
Pb 0.670 0.785 0.279
Pb 0.776 0.235 0.709
Pb 0.215 0.717 0.271
Pb 0.994 0.986 0.991
C 0.831 0.473 0.052
Se 0.367 0.549 0.861
F 0.344 0.898 0.104
F 0.039 0.361 0.627
F 0.582 0.115 0.901
F 0.907 0.627 0.378
F 0.913 0.478 0.144
F 0.536 0.827 0.536
F 0.712 0.400 0.101
F 0.967 0.943 0.676
F 0.927 0.146 0.454
F 0.111 0.633 0.898
F 0.560 0.044 0.345
F 0.310 0.429 0.982
F 0.390 0.402 0.731
F 0.985 0.792 0.150
F 0.520 0.617 0.312
F 0.958 0.179 0.849
F 0.200 0.528 0.454
F 0.269 0.085 0.943
F 0.661 0.929 0.057
F 0.739 0.464 0.552
F 0.274 0.692 0.610
F 0.078 0.367 0.372
F 0.361 0.120 0.131
F 0.261 0.868 0.787
F 0.898 0.100 0.211
F 0.565 0.892 0.873
F 0.864 0.627 0.635
F 0.589 0.287 0.397
F 0.223 0.084 0.590
F 0.971 0.414 0.937
F 0.261 0.900 0.408
F 0.733 0.602 0.024
F 0.591 0.091 0.600
F 0.633 0.438 0.852
F 0.887 0.896 0.417
F 0.362 0.646 0.997
Na has 6 or 7 F at 2.18–2.67 Å; Mn has 6 F at 1.78–1.84 Å; Si has 6 F at 1.66–1.73 Å; Pt has 6 F at 1.92–1.97 Å; Pb has 6 or 8 F at 2.26–2.75 Å; Se has 4 F at 1.71–1.95 Å; C has 4 F at 1.32–1.33 Å.

The relaxation of S101 on the coarser k-mesh, printed by the script:
step   energy/eV  volume/Å³  force/(eV/Å)  pressure/GPa  cycles
   1  -609.45513    735.067        0.8723         1.311      29
   2  -609.45431     720.46        0.8695         2.027      13
   3   -609.5859    726.495         0.158         0.062      14
   4  -609.58756    725.693        0.1037         0.022      12
   5  -609.59359    726.262        0.0515         -0.06      13
   6  -609.59554    725.841        0.0468        -0.065      13
   7  -609.59897    724.375         0.071        -0.083      12
   8  -609.59931     722.24        0.2317        -0.198      14
   9  -609.60156    722.512         0.131        -0.056      13
  10  -609.60353    722.369        0.1912         0.184      12
  11  -609.60843     722.34        0.0553        -0.051      12
  12   -609.6091    721.879        0.0866        -0.062      13
  13  -609.61046     721.77        0.0141        -0.114      12

VASP's OSZICAR for S101, on the final 4×3×3 k-mesh:
       N       E                     dE             d eps       ncg     rms          rms(c)
DAV:   1     0.105992259130E+05    0.10599E+05   -0.19004E+05 23256   0.235E+03
DAV:   2     0.213864986619E+04   -0.84606E+04   -0.77778E+04 25236   0.118E+03
DAV:   3    -0.305255415393E+03   -0.24439E+04   -0.22678E+04 31236   0.609E+02
DAV:   4    -0.771629556215E+03   -0.46637E+03   -0.45362E+03 38160   0.314E+02
DAV:   5    -0.798385654317E+03   -0.26756E+02   -0.25860E+02 38784   0.828E+01
DAV:   6    -0.800238967034E+03   -0.18533E+01   -0.18195E+01 36420   0.187E+01    0.986E+01
DAV:   7    -0.639126542842E+03    0.16111E+03   -0.15566E+02 32760   0.626E+01    0.766E+01
DAV:   8    -0.616173476181E+03    0.22953E+02   -0.16557E+02 35304   0.112E+02    0.980E+01
DAV:   9    -0.611592981988E+03    0.45805E+01   -0.13559E+01 35520   0.165E+01    0.882E+01
DAV:  10    -0.607502148264E+03    0.40908E+01   -0.40164E+00 39096   0.132E+01    0.817E+01
DAV:  11    -0.605457549439E+03    0.20446E+01   -0.25462E+01 37476   0.158E+01    0.501E+01
DAV:  12    -0.607425217226E+03   -0.19677E+01   -0.33503E+00 35976   0.164E+01    0.626E+01
DAV:  13    -0.607126709320E+03    0.29851E+00   -0.12941E+01 37140   0.985E+00    0.264E+01
DAV:  14    -0.609111240252E+03   -0.19845E+01   -0.11759E+00 36228   0.828E+00    0.176E+01
DAV:  15    -0.609617424370E+03   -0.50618E+00   -0.81406E-01 37884   0.987E+00    0.671E+00
DAV:  16    -0.609600615656E+03    0.16809E-01   -0.24547E-01 37980   0.430E+00    0.421E+00
DAV:  17    -0.609605235909E+03   -0.46203E-02   -0.67931E-02 38304   0.266E+00    0.217E+00
DAV:  18    -0.609611604972E+03   -0.63691E-02   -0.27965E-02 37812   0.125E+00    0.116E+00
DAV:  19    -0.609610037059E+03    0.15679E-02   -0.11345E-02 37536   0.930E-01    0.111E+00
DAV:  20    -0.609608872815E+03    0.11642E-02   -0.22909E-03 33384   0.374E-01    0.111E+00
DAV:  21    -0.609611558199E+03   -0.26854E-02   -0.25174E-03 36348   0.552E-01    0.629E-01
DAV:  22    -0.609611641734E+03   -0.83534E-04   -0.11703E-03 36972   0.224E-01    0.400E-01
DAV:  23    -0.609611612860E+03    0.28874E-04   -0.10434E-04 28620   0.858E-02    0.302E-01
DAV:  24    -0.609611302561E+03    0.31030E-03   -0.18688E-04 33108   0.204E-01    0.199E-01
DAV:  25    -0.609611124335E+03    0.17823E-03   -0.24993E-04 33780   0.185E-01    0.108E-01
DAV:  26    -0.609611083404E+03    0.40931E-04   -0.69068E-05 24768   0.673E-02    0.968E-02
DAV:  27    -0.609611052388E+03    0.31016E-04   -0.16906E-05 17112   0.618E-02    0.792E-02
DAV:  28    -0.609611029572E+03    0.22816E-04   -0.31575E-05 21168   0.688E-02    0.404E-02
DAV:  29    -0.609611020219E+03    0.93524E-05   -0.47064E-05 21204   0.584E-02
   1 F= -.60961102E+03 E0= -.60961102E+03  d E =-.514808E-34  mag=    -2.9994

Na2MnF6, as DFT relaxed it:
P42/mnm; a 4.866, b 4.866, c 9.604, α 90.0, β 90.0, γ 90.0
Na 4e 0.500 0.500 0.164
Mn 2a 0.000 0.000 0.000
F 4f 0.263 0.263 0.000
F 8j 0.819 0.181 0.137
Na has 6 F at 2.21–2.28 Å; Mn has 6 F at 1.81 Å.

The relaxation of Na2MnF6 on the coarser k-mesh, printed by the script:
step   energy/eV  volume/Å³  force/(eV/Å)  pressure/GPa  cycles
   1  -132.10247    230.642        0.0819         -0.91      19
   2  -132.10856     226.06        0.0752         0.133      11
   3  -132.11085    227.428        0.0041         0.129      15

VASP's OSZICAR for Na2MnF6, on the final 5×5×3 k-mesh:
       N       E                     dE             d eps       ncg     rms          rms(c)
DAV:   1     0.358539304893E+04    0.35854E+04   -0.69700E+04  5240   0.229E+03
DAV:   2     0.607450304837E+03   -0.29779E+04   -0.27805E+04  6168   0.110E+03
DAV:   3    -0.126196459594E+03   -0.73365E+03   -0.68712E+03  8664   0.567E+02
DAV:   4    -0.202827455550E+03   -0.76631E+02   -0.75460E+02  9040   0.209E+02
DAV:   5    -0.205102677021E+03   -0.22752E+01   -0.22528E+01  8528   0.384E+01
DAV:   6    -0.205240230656E+03   -0.13755E+00   -0.13711E+00  8928   0.102E+01    0.337E+01
DAV:   7    -0.136435024903E+03    0.68805E+02   -0.39582E+01  7768   0.897E+01    0.162E+01
DAV:   8    -0.132135822406E+03    0.42992E+01   -0.23551E+01  8520   0.750E+01    0.958E+00
DAV:   9    -0.132179495345E+03   -0.43673E-01   -0.30297E+00  8168   0.467E+01    0.543E+00
DAV:  10    -0.132030333046E+03    0.14916E+00   -0.10218E+00  8744   0.173E+01    0.359E+00
DAV:  11    -0.132172930718E+03   -0.14260E+00   -0.35252E-01  7408   0.446E+00    0.258E+00
DAV:  12    -0.132107104565E+03    0.65826E-01   -0.23570E-01  8632   0.122E+01    0.514E-01
DAV:  13    -0.132110008311E+03   -0.29037E-02   -0.24788E-02  8216   0.274E+00    0.188E-01
DAV:  14    -0.132111327945E+03   -0.13196E-02   -0.40498E-03  7496   0.623E-01    0.119E-01
DAV:  15    -0.132111274977E+03    0.52968E-04   -0.75927E-04  8216   0.345E-01    0.769E-02
DAV:  16    -0.132111242100E+03    0.32877E-04   -0.24982E-04  7664   0.143E-01    0.250E-02
DAV:  17    -0.132111274588E+03   -0.32487E-04   -0.93382E-05  7832   0.160E-01    0.255E-02
DAV:  18    -0.132111292831E+03   -0.18243E-04   -0.93032E-06  3968   0.788E-02    0.915E-03
DAV:  19    -0.132111296361E+03   -0.35303E-05   -0.12459E-05  4432   0.403E-02
   1 F= -.13211130E+03 E0= -.13211130E+03  d E =-.251472E-18  mag=     6.0000
